# Optical properties: MnSn4HN3, polymorph S1685

The nominal charges in MnSn4HN3 are Mn +2, Sn +2, H -1 and N -3.

Optical properties of MnSn4HN3 in polymorph S1685
Structure: S1685 (P1), 18 atoms
Spins: parallel, the lowest order found in this cell; U − J: Mn 2.4 eV, as calculated in VASP for this composition, chosen within the range tried to match HSE06's moment
No gap as relaxed, with no U and the relaxation's own spin order: S1685 (P1)
Method: independent electrons in r²SCAN+rVV10+U, with an assumed damping of 0.1 eV
Left out: excitons, local fields (not in the ±; a field response has them), transitions that need a phonon, spin–orbit coupling in the spectrum, bands over 23 eV up, transitions within an open shell, off-diagonal parts between bands
Not reliable: VASP's plasma energy along an axis with only two k-points, where symmetry can cancel the velocity, and so the anisotropy and the infrared along it
Not in the ±: the smearing and the few k-points, which can lower or raise VASP's plasma energy, in other structures often by over 10%
Not converged with the k-mesh: the plasma energy, and so the infrared


VASP, squared plasma energy along x, y, z (eV²; no gap; filling smeared by 0.2 eV)
7×4×2: 38.870, 30.983, 0.007
8×5×2: 28.423, 24.502, 0.003
9×5×2: 19.502, 18.030, 0.005
mean: 28.932, 24.505, 0.005
no free electrons' plasma edge (ε₁ is already positive at 0.1 eV) along: z

First and highest prominent peaks of the mean ε₂ between bands from 0.3 to 10 eV
8.88 eV: 2.47
These are local peaks, and ε₂ between bands is larger at lower energies: 26.4 at 1 eV

Colour of reflected daylight (CIELAB)
L* 80, a* 0, b* 2

Values (of the mean spectrum of three close k-meshes; ± is their scatter, and at least the last digit; the count along a₃ wasn't varied)
Plasma energy of the free electrons, as a root mean square (eV): 4.22 ± 0.64
Greatest principal plasma energy (eV): 5.38 ± 0.91
Plasma edge along x, where ε₁ first rises through zero (eV): 8.43 ± 3.67
Plasma edge along y, where ε₁ first rises through zero (eV): 7.77 ± 0.13
Reflectance at 193 nm (%): 38.0 ± 2.1
Reflectance at 450 nm (%): 54.5 ± 2.6
Reflectance at 589 nm (%): 56.8 ± 3.2
Reflectance at 1550 nm (%): 65.9 ± 2.9



Wall time and hardware
r²SCAN+rVV10+U, self-consistent (for the spectrum), in VASP at 600 eV, 18 atoms of S1685 (P1), 64 k-points, 108 bands: 2300 s on 16 CPU cores (AMD EPYC)
r²SCAN+rVV10+U, dielectric function at the held density (for the spectrum), in VASP at 600 eV, 18 atoms of S1685 (P1), 30 k-points, 208 bands: 1292 s on 16 CPU cores (AMD EPYC)
r²SCAN+rVV10+U, dielectric function at the held density (for the spectrum), in VASP at 600 eV, 18 atoms of S1685 (P1), 42 k-points, 208 bands: 1965 s on 16 CPU cores (AMD EPYC)
r²SCAN+rVV10+U, dielectric function at the held density (for the spectrum), in VASP at 600 eV, 18 atoms of S1685 (P1), 46 k-points, 208 bands: 1977 s on 16 CPU cores (AMD EPYC)

Further known sources of error: the limited number of empty bands.
